# Carrier masses: Ag4B2OF8, polymorph S2

The nominal charges in Ag4B2OF8 are Ag +1, B +3, O -2 and F -1.

Band edges (VASP, r²SCAN without spin–orbit coupling; interpolated by BoltzTraP2)
| State | Share that it stands for at 300 K | k-points | Valence top (eV) | Conduction bottom (eV) | Gap (eV) | Fit's miss at held-out points (meV) |
| --- | --- | --- | --- | --- | --- | --- |
| S2 | 1.00 | 109 | 2.344 | 3.915 | 1.571 | 1.0 |

Effective masses at 300 K and a net doping of 10¹⁷ per cm³, in mₑ (BoltzTraP2; the conductivity mass is the harmonic mean of three perpendicular axes; k and [u v w], a lattice direction within 8°, refer to the cell that was run, which may be oblique and unlike the conventional one, and directions in round brackets are Cartesian in its frame; ± is the largest change with a tenth of the k-points left out)
| State | Carriers | Edge's character in the run that relaxed the cell | Edge at k | Valleys there, with spin | Band's width (eV) | Conductivity mass | Lightest | Heaviest | Density-of-states mass |
| --- | --- | --- | --- | --- | --- | --- | --- | --- | --- |
| S2 | holes | Ag d 64%, O p 26% | (0, 0, 0.5) | 2 | 0.27 | 2.89 ± 0.01 | 1.6 along [0 −1 0] | over 30 along [0 −1 −2] | 5.3 |
| S2 | electrons | Ag d 37%, Ag s 27%, F s 10% | (0, 0, 0) | 2 | 1.45 | 0.718 ± 0.004 | 0.58 along [−1 0 0] | 1.0 along [0 −1 −1] | 0.72 |

The undoped crystal, with the gap for atoms at rest widened by 2.98 eV, as the dielectric-dependent hybrid of r²SCAN widens it
| State | T (K) | Gap (eV) | N_c (per cm³) | N_v (per cm³) | Carriers of each kind (per cm³) |
| --- | --- | --- | --- | --- | --- |
| S2 | 300 | 4.55 | 1.5×10¹⁹ | 3.1×10²⁰ | 4.3×10⁻¹⁹ |
| S2 | 600 | 4.55 | 4.5×10¹⁹ | 7.5×10²⁰ | 15 |
| S2 | 900 | 4.55 | 8.6×10¹⁹ | 1.3×10²¹ | 6.2×10⁷ |

The doped crystal at 300 K with one time between collisions (none for a conductivity mass over 3, and no Hall factor across an axis with such a mass)
| State | Carriers | Hall factor at 10¹⁷, for a field along the lightest, middle and heaviest axes |
| --- | --- | --- |
| S2 | holes | none, none, 0.97 |
| S2 | electrons | 1.00, 1.00, 1.00 |

No mobility from the Boltzmann equation
For holes and electrons: It would need the static permittivity and the elastic constants of this cell from DFT.

Wall time and hardware
VASP, r²SCAN, the density and the bands at 109 k-points, with their fit; 60 atoms; 8595 s on 16 CPUs (AMD EPYC)
BoltzTraP2, four fits of the bands with their transport sums; 60 atoms; 15 s on 4 CPUs (AMD EPYC)
BoltzTraP2, one fit with the sums for the Hall factor; 60 atoms; 7 s on 16 CPUs (AMD EPYC)
